# A search for the voltage window for S1: Be3V3Cu2IO12

Its self-consistent runs, the preliminary ones and those for corrections included. Energies and band edges depend on the cutoff and k-points, and different programs and functionals share no zero
| Program | Functional | Cutoff (eV) | Cell | Å³/atom | k-points | Energy (eV) | Pressure (GPa) | Largest force (eV/Å) |
| --- | --- | --- | --- | --- | --- | --- | --- | --- |
| VASP | r2scan+rvv10 (spin) | 500 | Be2O2 | 6.847 | 24 | −32.26271 |  | 0.0221 |
| VASP | r2scan+rvv10 | 600 | Be2O2 | 6.851 | 21 | −32.26701 | −0.002 | 0.0005 |
| VASP | r2scan+rvv10 | 600 | Be2O2 | 6.851 | 64 | −32.26726 | −0.002 | 0.0002 |
| VASP | r2scan+rvv10 (spin) | 500 | Cu5I7 | 30.752 | 8 | −225.59330 |  | 0.0326 |
| VASP | r2scan+rvv10 | 600 | Cu5I7 | 29.377 | 11 | −225.70404 | 0.020 | 0.0040 |
| VASP | r2scan+rvv10 (spin) | 500 | Cu5I7 | 29.377 | 18 | −225.70570 |  | 0.0212 |
| VASP | r2scan+rvv10 | 500 | Cu5I7 | 29.377 | 18 | −225.70570 |  | 0.0212 |
| VASP | r2scan+rvv10 (spin) | 500 | Cu5I7 | 29.377 | 18 | −225.70570 |  | 0.0211 |
| VASP | r2scan+rvv10 (spin) | 500 | Cu5I7 | 29.377 | 26 | −225.70362 |  | 0.0224 |
| VASP | r2scan+rvv10 (spin) | 500 | Cu5I7 | 29.377 | 18 | −225.70570 |  | 0.0213 |
| VASP | r2scan+rvv10 | 600 | Cu5I7 | 29.377 | 50 | −225.67132 | −0.054 | 0.0171 |
| VASP | r2scan+rvv10 (spin) | 500 | V2Cu1O6 | 10.893 | 31 | −96.20524 |  | 0.5282 |
| VASP | r2scan+rvv10 (spin) | 600 | V2Cu1O6 | 10.672 | 31 | −96.25779 | 0.059 | 0.0121 |
| VASP | r2scan+rvv10 (spin) | 600 | V2Cu1O6 | 10.672 | 148 | −96.25689 | 0.232 | 0.0130 |
| VASP | r2scan+rvv10 | 500 | V2Cu1O6 | 10.672 | 58 | −95.91132 |  | 0.3568 |
| VASP | r2scan+rvv10 (spin) | 500 | V2Cu1O6 | 10.672 | 58 | −96.22369 |  | 0.0235 |
| VASP | r2scan+rvv10 (spin) | 500 | V4Cu2O12 | 10.672 | 30 | −192.45798 |  | 0.0434 |
| VASP | r2scan+rvv10 (spin) | 500 | V4Cu2O12 | 10.672 | 31 | −192.47181 |  | 0.0433 |
| VASP | r2scan+rvv10 (spin) | 500 | V2Cu1O6 | 10.672 | 61 | −96.22384 |  | 0.0229 |
| VASP | r2scan+rvv10 (spin) | 600 | V4Cu2O12 | 10.672 | 62 | −192.53384 | 0.183 | 0.0556 |
| VASP | r2scan+rvv10 (spin) | 500 | Cu3I4 | 29.843 | 4 | −130.52429 |  | 0.0013 |
| VASP | r2scan+rvv10 | 600 | Cu3I4 | 29.058 | 8 | −130.57113 | −0.020 | 0.0065 |
| VASP | r2scan+rvv10 (spin) | 500 | Cu3I4 | 29.058 | 10 | −130.52434 |  | 0.0029 |
| VASP | r2scan+rvv10 | 500 | Cu3I4 | 29.058 | 10 | −130.52428 |  | 0.0025 |
| VASP | r2scan+rvv10 (spin) | 500 | Cu3I4 | 29.058 | 18 | −130.52384 |  | 0.0033 |
| VASP | r2scan+rvv10 (spin) | 500 | Cu6I8 | 29.058 | 13 | −261.07779 |  | 0.0092 |
| VASP | r2scan+rvv10 | 500 | Cu3I4 | 29.058 | 14 | −130.53471 |  | 0.0089 |
| VASP | r2scan+rvv10 | 600 | Cu3I4 | 29.058 | 19 | −130.52754 | 0.071 | 0.0033 |
| VASP | r2scan+rvv10 (spin) | 500 | V2Cu2O6 | 9.872 | 14 | −106.99961 |  | 0.2339 |
| VASP | r2scan+rvv10 | 600 | V2Cu2O6 | 9.734 | 14 | −107.05013 | 0.247 | 0.0099 |
| VASP | r2scan+rvv10 | 600 | V2Cu2O6 | 9.734 | 40 | −107.05053 | 0.064 | 0.0083 |
| VASP | r2scan+rvv10 (spin) | 500 | V2Cu2O6 | 9.734 | 18 | −107.01911 |  | 0.0177 |
| VASP | r2scan+rvv10 | 500 | V2Cu2O6 | 9.734 | 18 | −107.01911 |  | 0.0171 |
| VASP | r2scan+rvv10 (spin) | 500 | Li6V2O8 | 10.429 | 12 | −143.33519 |  | 0.3984 |
| VASP | r2scan+rvv10 | 600 | Li6V2O8 | 10.380 | 10 | −143.42132 | −0.054 | 0.0225 |
| VASP | r2scan+rvv10 | 600 | Li6V2O8 | 10.380 | 30 | −143.42127 | −0.155 | 0.0227 |
| VASP | r2scan+rvv10 (spin) | 500 | Li4V8O20 | 11.828 | 8 | −341.82866 |  | 0.5570 |
| VASP | r2scan+rvv10 (spin) | 600 | Li4V8O20 | 11.570 | 8 | −342.11708 | 0.000 | 0.0110 |
| VASP | r2scan+rvv10 (spin) | 600 | Li4V8O20 | 11.570 | 22 | −342.11892 | −0.020 | 0.0102 |
| VASP | r2scan+rvv10 | 500 | Li4V8O20 | 11.570 | 12 | −340.11830 |  | 0.8256 |
| VASP | r2scan+rvv10 (spin) | 500 | Li4V8O20 | 11.570 | 12 | −341.96164 |  | 0.0320 |
| VASP | r2scan+rvv10 (spin) | 500 | Li4V8O20 | 11.570 | 12 | −341.95677 |  | 0.0555 |
| VASP | r2scan+rvv10 (spin) | 500 | Li4V8O20 | 11.570 | 12 | −341.96852 |  | 0.0308 |
| VASP | r2scan+rvv10 (spin) | 600 | Li4V8O20 | 11.570 | 16 | −342.12522 | −0.074 | 0.0138 |
| VASP | r2scan+rvv10 (spin) | 500 | Cu4I5 | 29.378 | 6 | −165.82488 |  | 0.0361 |
| VASP | r2scan+rvv10 | 600 | Cu4I5 | 28.628 | 9 | −165.85680 | 0.071 | 0.0011 |
| VASP | r2scan+rvv10 (spin) | 500 | Cu4I5 | 28.628 | 11 | −165.85616 |  | 0.0047 |
| VASP | r2scan+rvv10 | 500 | Cu4I5 | 28.628 | 11 | −165.85616 |  | 0.0046 |
| VASP | r2scan+rvv10 (spin) | 500 | Cu4I5 | 28.628 | 18 | −165.85475 |  | 0.0071 |
| VASP | r2scan+rvv10 (spin) | 500 | Cu4I5 | 28.628 | 11 | −165.85616 |  | 0.0046 |
| VASP | r2scan+rvv10 | 600 | Cu4I5 | 28.628 | 31 | −165.84515 | −0.144 | 0.0064 |
| VASP | r2scan+rvv10 (spin) | 500 | Li3V4Cu1O12 | 11.921 | 10 | −202.96888 |  | 0.5861 |
| VASP | r2scan+rvv10 | 600 | Li3V4Cu1O12 | 11.765 | 8 | −203.22943 | −0.007 | 0.0375 |
| VASP | r2scan+rvv10 (spin) | 500 | Li3V4Cu1O12 | 11.765 | 8 | −203.13592 |  | 0.0377 |
| VASP | r2scan+rvv10 | 500 | Li3V4Cu1O12 | 11.765 | 8 | −203.13598 |  | 0.0368 |
| VASP | r2scan+rvv10 | 600 | Li3V4Cu1O12 | 11.765 | 30 | −203.22876 | −0.012 | 0.0371 |
| VASP | r2scan+rvv10 (spin) | 500 | Cu2I3 | 31.712 | 12 | −95.08867 |  | 0.0472 |
| VASP | r2scan+rvv10 | 600 | Cu2I3 | 29.977 | 15 | −95.14083 | −0.052 | 0.0041 |
| VASP | r2scan+rvv10 (spin) | 500 | Cu2I3 | 29.977 | 26 | −95.10601 |  | 0.0179 |
| VASP | r2scan+rvv10 | 500 | Cu2I3 | 29.977 | 26 | −95.10600 |  | 0.0178 |
| VASP | r2scan+rvv10 (spin) | 500 | Cu2I3 | 29.977 | 26 | −95.10600 |  | 0.0184 |
| VASP | r2scan+rvv10 (spin) | 500 | Cu4I6 | 29.977 | 24 | −190.24060 |  | 0.0229 |
| VASP | r2scan+rvv10 | 500 | Cu2I3 | 29.977 | 30 | −95.12100 |  | 0.0207 |
| VASP | r2scan+rvv10 | 600 | Cu2I3 | 29.977 | 65 | −95.11472 | 0.001 | 0.0190 |
| VASP | r2scan+rvv10 (spin) | 500 | Li4V4O12 | 13.617 | 8 | −199.38132 |  | 0.5491 |
| VASP | r2scan+rvv10 | 600 | Li4V4O12 | 11.845 | 8 | −199.79380 | 0.033 | 0.0213 |
| VASP | r2scan+rvv10 | 600 | Li4V4O12 | 11.877 | 8 | −199.79363 | −0.054 | 0.0080 |
| VASP | r2scan+rvv10 | 600 | Li4V4O12 | 11.877 | 30 | −199.79269 | −0.118 | 0.0090 |
| VASP | r2scan+rvv10 (spin) | 500 | Cu1I2 | 33.893 | 21 | −59.61699 |  | 0.0734 |
| VASP | r2scan+rvv10 (spin) | 600 | Cu1I2 | 31.165 | 31 | −59.65870 | −0.013 | 0.0026 |
| VASP | r2scan+rvv10 (spin) | 600 | Cu1I2 | 31.044 | 31 | −59.65868 | 0.033 | 0.0037 |
| VASP | r2scan+rvv10 (spin) | 500 | Cu1I2 | 31.165 | 46 | −59.66244 |  | 0.0100 |
| VASP | r2scan+rvv10 | 500 | Cu1I2 | 31.165 | 46 | −59.66244 |  | 0.0104 |
| VASP | r2scan+rvv10 (spin) | 500 | Cu2I4 | 31.165 | 37 | −119.32678 |  | 0.0097 |
| VASP | r2scan+rvv10 (spin) | 500 | Cu2I4 | 31.165 | 28 | −119.32327 |  | 0.0094 |
| VASP | r2scan+rvv10 | 600 | Cu1I2 | 31.165 | 314 | −59.65848 | −0.044 | 0.0084 |
| VASP | r2scan+rvv10 (spin) | 500 | Cu4I4 | 27.271 | 10 | −140.93732 |  | 0.0447 |
| VASP | r2scan+rvv10 | 600 | Cu4I4 | 26.358 | 8 | −140.91801 | 0.022 | 0.0072 |
| VASP | r2scan+rvv10 | 600 | Cu4I4 | 26.358 | 20 | −140.98512 | −0.248 | 0.0114 |
| VASP | r2scan+rvv10 (spin) | 500 | Cu2I2 | 27.474 | 12 | −70.47241 |  | 0.0241 |
| VASP | r2scan+rvv10 | 600 | Cu2I2 | 26.348 | 7 | −70.49088 | 0.038 | 0.0024 |
| VASP | r2scan+rvv10 | 600 | Cu2I2 | 26.348 | 31 | −70.49416 | −0.092 | 0.0016 |
| VASP | r2scan+rvv10 (spin) | 500 | Cu4V4O14 | 12.709 | 9 | −227.89477 |  | 0.4914 |
| VASP | r2scan+rvv10 (spin) | 600 | Cu4V4O14 | 12.540 | 9 | −227.99874 | −0.018 | 0.0316 |
| VASP | r2scan+rvv10 (spin) | 600 | Cu4V4O14 | 12.540 | 27 | −227.99927 | −0.051 | 0.0321 |
| VASP | r2scan+rvv10 | 500 | Cu4V4O14 | 12.540 | 15 | −226.76464 |  | 0.4863 |
| VASP | r2scan+rvv10 (spin) | 500 | Cu4V4O14 | 12.540 | 15 | −227.95194 |  | 0.0288 |
| VASP | r2scan+rvv10 (spin) | 500 | Cu4V4O14 | 12.540 | 15 | −227.99012 |  | 0.0940 |
| VASP | r2scan+rvv10 (spin) | 500 | Cu4V4O14 | 12.540 | 15 | −227.97790 |  | 0.0556 |
| VASP | r2scan+rvv10 (spin) | 500 | Cu4V4O14 | 12.540 | 15 | −227.95936 |  | 0.1028 |
| VASP | r2scan+rvv10 (spin) | 600 | Cu4V4O14 | 12.540 | 26 | −228.03711 | −0.097 | 0.1012 |
| VASP | r2scan+rvv10 (spin) | 500 | Li2V6O16 | 11.198 | 8 | −256.18742 |  | 0.8957 |
| VASP | r2scan+rvv10 | 600 | Li2V6O16 | 11.005 | 6 | −256.37778 | −0.101 | 0.0340 |
| VASP | r2scan+rvv10 | 600 | Li2V6O16 | 11.005 | 28 | −256.37701 | −0.110 | 0.0326 |
